# Powder patterns and thermal motion: Ho2Re3H18, polymorph S10

DFT here is VASP in r²SCAN+rVV10.

The nominal charges in Ho2Re3H18 are Ho +3, Re +4 and H -1.

Conventional cell of polymorph S10 at 300 K, from DFT's static cell and the learned potential's expansion by zero-point and thermal motion together
| Space group | a (Å) | b | c | α (°) | β | γ |
| --- | --- | --- | --- | --- | --- | --- |
| P1 | 4.731 | 8.691 | 9.314 | 105.7 | 92.1 | 105.0 |

Its highest X-ray peaks from 2θ = 3.1° to 70°, simulated for a wavelength of 1.5406 Å and lines 0.12° wide, each given by the reflection that adds the most at its top, and how far the learned potential's own cell would shift that
| h k l | d (Å) | 2θ (°) | Peak's height (highest = 100) | Shift in 2θ (°) |
| --- | --- | --- | --- | --- |
| 1 0 −2 | 3.378 | 26.36 | 100 | 0.15 |
| 1 −1 2 | 3.258 | 27.35 | 79 | −0.01 |
| 0 3 0 | 2.678 | 33.43 | 76 | 0.05 |
| 1 −3 2 | 2.539 | 35.32 | 56 | 0.03 |
| 2 −1 0 | 2.364 | 38.03 | 58 | 0.11 |
| 0 1 −4 | 2.327 | 38.67 | 57 | 0.09 |

Mean square displacements in S10 at 300 K, in the learned potential (Å²)
| H | Ho | Re |
| --- | --- | --- |
| 0.0281 | 0.0083 | 0.0045 |

Limits and warnings
Texture, absorption, anomalous scattering and diffuse scattering are left out.
In S10 45% of the rms force at 600 K isn't harmonic, so its values at that temperature and above are rough.
For Ho in S10 48% of the rms force isn't harmonic at 100 K, so that element's motion is rough from there.
No separate long-range electric term is added to the phonons, so the splitting of longitudinal from transverse optical modes is missing at Γ and rough near it.
Ordinary hydrogen gives neutrons a large incoherent background, and the deuteride's strengths would differ.
